# Permittivity and Born charges: Yb4Pb3Se3N12, polymorph S34

The nominal charges in Yb4Pb3Se3N12 are Yb +3, Pb +4, Se +4 and N -3.

Settings, polymorph S34 of Yb4Pb3Se3N12
Our DFT code, 500 eV, 0 K, no spin–orbit coupling; structure and forces: r²SCAN+rVV10 with a Hubbard U of 4.24 eV on Yb; field response: HSE06
U of 4.24 eV on Yb: the same as in the magnetic calculations, where it is matched to HSE06
collinear spins, 0.0 μB in the cell: opposed moments (2 Yb up, 2 Yb down), reached from a parallel start; the magnetic calculations found this polymorph's lowest order in another arrangement of its atoms, so it isn't used here
error bars cover: the field's k-mesh and the tests of the frequencies, but not the field's cutoff; never the functional's error or temperature
not calculated: relaxation of the cell's shape, conduction, anharmonicity

Permittivity, polymorph S34 of Yb4Pb3Se3N12
gap in this run: 0.69 eV
ε∞ principal values, at zero frequency and with local fields: 2.892  7.260  8.239
ε∞ mean: 6.13 ± 0.20, unsettled on its k-mesh
static principal values: 3.43  30.14  66.53
static mean: 33.4 ± 1.8, unsettled on its k-mesh

Mean Born charges (e)
element  Z*     assumed for the formula
N        -1.04  -3
Se       -3.42  +4
Yb       +3.08  +3
Pb       +3.46  +4

Modes that add most to the mean static permittivity
cm⁻¹  symmetry  adds  kinetic energy; motion
52.4  A         7.01  Se 71%, Pb 23%
63.1  A         2.32  N 44%, Se 37%, Pb 16%
62.6  A         2.21  N 67%, Se 22%; shifts N₂ groups
all 63 real polar modes: 27.24
highest polar frequencies, which may be of different modes: 2413 cm⁻¹ transverse, 2413 longitudinal

Wall time and hardware
Our DFT code, HSE06 with spin, ε∞ and the Born charges: 22 atoms (P1 at rest), 5×4×1 k-points, 500 eV, 15.6 min on one NVIDIA H100 GPU
Our DFT code, HSE06 with spin, ε∞ and the Born charges on the finer mesh: 22 atoms (P1 at rest), 7×6×1 k-points, 500 eV, 25.4 min on one NVIDIA H100 GPU

Further known sources of error: the mesh of k-points or wave vectors.
